# A comparison of methods: Al5N3P2O12 (part 1 of 2)

The nominal charges in Al5N3P2O12 are Al +3, N +5, P -3 and O -2.

VASP's OUTCAR for polymorph S2, relaxed in r2SCAN+D3(BJ)
  FREE ENERGIE OF THE ION-ELECTRON SYSTEM (eV)
  ---------------------------------------------------
  free  energy   TOTEN  =      -415.83895116 eV
  energy  without entropy=     -415.83895116  energy(sigma->0) =     -415.83895116
 Edisp (eV)   -3.08484
  in kB      -2.40816    -2.31886    -2.37242     0.02188     0.05510     0.02446
  external pressure =       -2.37 kB  Pullay stress =        0.00 kB
 VOLUME and BASIS-vectors are now :
 -----------------------------------------------------------------------------
  energy-cutoff  :      600.00
  volume of cell :      554.53
      direct lattice vectors                 reciprocal lattice vectors
     7.388015099 -0.002786060 -0.002671271     0.135322259 -0.044629631 -0.042214266
     2.820739605  8.554921546 -0.002230032     0.000041045  0.116876061 -0.008379552
     2.943325405  0.627839402  8.771376149     0.000041222  0.000016123  0.113992210
  length of vectors
     7.388016107  9.007955348  9.273315820     0.148613465  0.117176074  0.113992218

VASP's OUTCAR for polymorph S2, relaxed in r2SCAN+D4
  FREE ENERGIE OF THE ION-ELECTRON SYSTEM (eV)
  ---------------------------------------------------
  free  energy   TOTEN  =      -415.77077091 eV
  energy  without entropy=     -415.77077091  energy(sigma->0) =     -415.77077091
  Edisp (eV):   -3.01337
  in kB      -2.39104    -2.31021    -2.34831     0.04391    -0.00359     0.03373
  external pressure =       -2.35 kB  Pullay stress =        0.00 kB
 VOLUME and BASIS-vectors are now :
 -----------------------------------------------------------------------------
  energy-cutoff  :      600.00
  volume of cell :      555.05
      direct lattice vectors                 reciprocal lattice vectors
     7.389700779 -0.004572568 -0.004390803     0.135270850 -0.044568238 -0.042157162
     2.819316052  8.557594840 -0.000608309     0.000067297  0.116832495 -0.008407934
     2.941803244  0.629712387  8.773718113     0.000067701 -0.000014204  0.113955084
  length of vectors
     7.389703498  9.010048436  9.275175122     0.148532006  0.117134665  0.113955105

VASP's OUTCAR for polymorph S2, relaxed in r2SCAN+rVV10
  FREE ENERGIE OF THE ION-ELECTRON SYSTEM (eV)
  ---------------------------------------------------
  free  energy   TOTEN  =      -405.50368586 eV
  energy  without entropy=     -405.50368586  energy(sigma->0) =     -405.50368586
  in kB      -2.29398    -2.31355    -2.35022    -0.00830    -0.01560     0.05131
  external pressure =       -2.32 kB  Pullay stress =        0.00 kB
 VOLUME and BASIS-vectors are now :
 -----------------------------------------------------------------------------
  energy-cutoff  :      600.00
  volume of cell :      554.07
      direct lattice vectors                 reciprocal lattice vectors
     7.386725524  0.000861618 -0.000490567     0.135380388 -0.044686699 -0.042267572
     2.822473588  8.550456242  0.000376307    -0.000014200  0.116957880 -0.008388135
     2.946731125  0.629525193  8.772640150     0.000007571 -0.000007516  0.113988766
  length of vectors
     7.386725590  9.004257839  9.275707061     0.148698683  0.117258290  0.113988766

VASP's OUTCAR for polymorph S1, relaxed in r2SCAN+D3(BJ)
  FREE ENERGIE OF THE ION-ELECTRON SYSTEM (eV)
  ---------------------------------------------------
  free  energy   TOTEN  =      -415.89842552 eV
  energy  without entropy=     -415.89842552  energy(sigma->0) =     -415.89842552
 Edisp (eV)   -3.09498
  in kB      -1.60950    -1.64229    -1.73202    -0.01089     0.06218     0.16682
  external pressure =       -1.66 kB  Pullay stress =        0.00 kB
 VOLUME and BASIS-vectors are now :
 -----------------------------------------------------------------------------
  energy-cutoff  :      600.00
  volume of cell :      551.45
      direct lattice vectors                 reciprocal lattice vectors
     7.415174335 -0.002773439 -0.000108355     0.134841519 -0.044071299 -0.040619330
     2.773268158  8.487538151 -0.002588454     0.000043930  0.117802706 -0.008965694
     2.856613258  0.665688816  8.760664026     0.000001681  0.000034261  0.114143447
  length of vectors
     7.415174855  8.929128000  9.238647903     0.147561663  0.118143401  0.114143452

VASP's OUTCAR for polymorph S1, relaxed in r2SCAN+D4
  FREE ENERGIE OF THE ION-ELECTRON SYSTEM (eV)
  ---------------------------------------------------
  free  energy   TOTEN  =      -415.83613206 eV
  energy  without entropy=     -415.83613206  energy(sigma->0) =     -415.83613206
  Edisp (eV):   -3.02867
  in kB      -1.83549    -1.85653    -1.87590     0.01822     0.01515     0.09443
  external pressure =       -1.86 kB  Pullay stress =        0.00 kB
 VOLUME and BASIS-vectors are now :
 -----------------------------------------------------------------------------
  energy-cutoff  :      600.00
  volume of cell :      552.17
      direct lattice vectors                 reciprocal lattice vectors
     7.417139417 -0.004118481 -0.000831570     0.134793878 -0.044012571 -0.040588112
     2.772464872  8.492906395 -0.002053605     0.000064361  0.117722142 -0.008973819
     2.856394703  0.666465332  8.763444479     0.000012806  0.000023410  0.114104428
  length of vectors
     7.417140607  8.933981459  9.241272957     0.147492002  0.118063696  0.114104431

VASP's OUTCAR for polymorph S1, relaxed in r2SCAN+rVV10
  FREE ENERGIE OF THE ION-ELECTRON SYSTEM (eV)
  ---------------------------------------------------
  free  energy   TOTEN  =      -405.56861549 eV
  energy  without entropy=     -405.56861549  energy(sigma->0) =     -405.56861549
  in kB      -2.33420    -2.29545    -2.50333    -0.02442     0.09578     0.14684
  external pressure =       -2.38 kB  Pullay stress =        0.00 kB
 VOLUME and BASIS-vectors are now :
 -----------------------------------------------------------------------------
  energy-cutoff  :      600.00
  volume of cell :      551.52
      direct lattice vectors                 reciprocal lattice vectors
     7.417019403 -0.003961267  0.006947751     0.134839379 -0.044181139 -0.040488504
     2.781662794  8.485454003  0.004462113     0.000071337  0.117830067 -0.008974579
     2.849850980  0.665815642  8.764355595    -0.000106927 -0.000024966  0.114135185
  length of vectors
     7.417023715  8.929759092  9.240069809     0.147556600  0.118171370  0.114135238

VASP's OUTCAR for polymorph S3, relaxed in r2SCAN+D3(BJ)
  FREE ENERGIE OF THE ION-ELECTRON SYSTEM (eV)
  ---------------------------------------------------
  free  energy   TOTEN  =      -415.69076762 eV
  energy  without entropy=     -415.69076762  energy(sigma->0) =     -415.69076762
 Edisp (eV)   -3.04960
  in kB      -2.19797    -2.16640    -2.12093     0.03167     0.04348    -0.04325
  external pressure =       -2.16 kB  Pullay stress =        0.00 kB
 VOLUME and BASIS-vectors are now :
 -----------------------------------------------------------------------------
  energy-cutoff  :      600.00
  volume of cell :      559.87
      direct lattice vectors                 reciprocal lattice vectors
     7.382713587 -0.000673871 -0.002100074     0.135435017 -0.044304586 -0.043905344
     2.743112013  8.385553715 -0.000115242     0.000008659  0.119249769 -0.007825643
     3.125440788  0.593177150  9.042490511     0.000031454 -0.000008770  0.110578705
  length of vectors
     7.382713916  8.822821241  9.585764127     0.149108080  0.119506269  0.110578710

VASP's OUTCAR for polymorph S3, relaxed in r2SCAN+D4
  FREE ENERGIE OF THE ION-ELECTRON SYSTEM (eV)
  ---------------------------------------------------
  free  energy   TOTEN  =      -415.63066726 eV
  energy  without entropy=     -415.63066726  energy(sigma->0) =     -415.63066726
  Edisp (eV):   -2.98661
  in kB      -2.20209    -2.17266    -2.13419     0.03901     0.03491    -0.04083
  external pressure =       -2.17 kB  Pullay stress =        0.00 kB
 VOLUME and BASIS-vectors are now :
 -----------------------------------------------------------------------------
  energy-cutoff  :      600.00
  volume of cell :      560.42
      direct lattice vectors                 reciprocal lattice vectors
     7.384315454 -0.001134061 -0.002810710     0.135398668 -0.044272428 -0.043872565
     2.743184618  8.388902132  0.000603496     0.000015323  0.119200663 -0.007836997
     3.125212355  0.594290442  9.045263393     0.000042073 -0.000021710  0.110541990
  length of vectors
     7.384316076  8.826026353  9.588374380     0.149055860  0.119458013  0.110542000

VASP's OUTCAR for polymorph S3, relaxed in r2SCAN+rVV10
  FREE ENERGIE OF THE ION-ELECTRON SYSTEM (eV)
  ---------------------------------------------------
  free  energy   TOTEN  =      -405.32445477 eV
  energy  without entropy=     -405.32445477  energy(sigma->0) =     -405.32445477
  in kB      -2.54811    -2.45431    -2.52353    -0.00466     0.03135     0.01069
  external pressure =       -2.51 kB  Pullay stress =        0.00 kB
 VOLUME and BASIS-vectors are now :
 -----------------------------------------------------------------------------
  energy-cutoff  :      600.00
  volume of cell :      559.88
      direct lattice vectors                 reciprocal lattice vectors
     7.383368007 -0.011672433  0.011201323     0.135435392 -0.044571099 -0.043708500
     2.757392363  8.382749465 -0.004114568     0.000200520  0.119222749 -0.007935711
     3.115580003  0.596836233  9.045338009    -0.000167626  0.000109427  0.110604705
  length of vectors
     7.383385730  8.824608669  9.585467747     0.149130014  0.119486734  0.110604886

VASP's OUTCAR for polymorph S4, relaxed in r2SCAN+D3(BJ)
  FREE ENERGIE OF THE ION-ELECTRON SYSTEM (eV)
  ---------------------------------------------------
  free  energy   TOTEN  =      -415.41990874 eV
  energy  without entropy=     -415.41990874  energy(sigma->0) =     -415.41990874
 Edisp (eV)   -3.07699
  in kB      -2.12302    -2.18097    -2.12112     0.05537    -0.02205     0.00340
  external pressure =       -2.14 kB  Pullay stress =        0.00 kB
 VOLUME and BASIS-vectors are now :
 -----------------------------------------------------------------------------
  energy-cutoff  :      600.00
  volume of cell :      556.32
      direct lattice vectors                 reciprocal lattice vectors
     7.408322661 -0.003793784 -0.002945220     0.134945940 -0.043358694 -0.038176903
     2.703589396  8.412899375  0.001731033     0.000058023  0.118847908 -0.007140028
     2.696377980  0.534790065  8.923653673     0.000044527 -0.000037365  0.112050507
  length of vectors
     7.408324218  8.836643849  9.337454123     0.146791890  0.119062204  0.112050522

VASP's OUTCAR for polymorph S4, relaxed in r2SCAN+D4
  FREE ENERGIE OF THE ION-ELECTRON SYSTEM (eV)
  ---------------------------------------------------
  free  energy   TOTEN  =      -415.35070355 eV
  energy  without entropy=     -415.35070355  energy(sigma->0) =     -415.35070355
  Edisp (eV):   -3.00428
  in kB      -2.26553    -2.28296    -2.25658     0.04693    -0.00871     0.00967
  external pressure =       -2.27 kB  Pullay stress =        0.00 kB
 VOLUME and BASIS-vectors are now :
 -----------------------------------------------------------------------------
  energy-cutoff  :      600.00
  volume of cell :      556.98
      direct lattice vectors                 reciprocal lattice vectors
     7.410713762 -0.005196259 -0.003605437     0.134890844 -0.043302706 -0.038152691
     2.702871297  8.417717818  0.002165856     0.000079804  0.118773259 -0.007147902
     2.696352957  0.535334502  8.925501173     0.000054470 -0.000046313  0.112024849
  length of vectors
     7.410716460  8.841011888  9.339243732     0.146718410  0.118988176  0.112024872

VASP's OUTCAR for polymorph S4, relaxed in r2SCAN+rVV10
  FREE ENERGIE OF THE ION-ELECTRON SYSTEM (eV)
  ---------------------------------------------------
  free  energy   TOTEN  =      -405.07058599 eV
  energy  without entropy=     -405.07058599  energy(sigma->0) =     -405.07058599
  in kB      -2.12432    -2.02254    -2.20520    -0.03409    -0.11196    -0.05023
  external pressure =       -2.12 kB  Pullay stress =        0.00 kB
 VOLUME and BASIS-vectors are now :
 -----------------------------------------------------------------------------
  energy-cutoff  :      600.00
  volume of cell :      555.80
      direct lattice vectors                 reciprocal lattice vectors
     7.406306761 -0.004483014  0.012458454     0.135057345 -0.043673860 -0.037879362
     2.712292204  8.406011323 -0.021330385     0.000084538  0.118916264 -0.007465646
     2.684793702  0.558625376  8.928444435    -0.000188253  0.000345036  0.112036613
  length of vectors
     7.406318596  8.832780443  9.340090983     0.146910648  0.119150413  0.112037302

VASP's OUTCAR for polymorph S6, relaxed in r2SCAN+D3(BJ)
  FREE ENERGIE OF THE ION-ELECTRON SYSTEM (eV)
  ---------------------------------------------------
  free  energy   TOTEN  =      -415.37722050 eV
  energy  without entropy=     -415.37722050  energy(sigma->0) =     -415.37722050
 Edisp (eV)   -3.08408
  in kB      -2.21953    -2.30850    -2.16566     0.03653     0.00029     0.02720
  external pressure =       -2.23 kB  Pullay stress =        0.00 kB
 VOLUME and BASIS-vectors are now :
 -----------------------------------------------------------------------------
  energy-cutoff  :      600.00
  volume of cell :      554.79
      direct lattice vectors                 reciprocal lattice vectors
     7.389435980 -0.001505200 -0.000843661     0.135315244 -0.043045975 -0.037778877
     2.677554110  8.414737508  0.002469762     0.000023478  0.118833521 -0.006375945
     2.642942359  0.478160505  8.921586237     0.000012789 -0.000036967  0.112085883
  length of vectors
     7.389436181  8.830464848  9.317106996     0.146936772  0.119004449  0.112085890

VASP's OUTCAR for polymorph S6, relaxed in r2SCAN+D4
  FREE ENERGIE OF THE ION-ELECTRON SYSTEM (eV)
  ---------------------------------------------------
  free  energy   TOTEN  =      -415.30764939 eV
  energy  without entropy=     -415.30764939  energy(sigma->0) =     -415.30764939
  Edisp (eV):   -3.01065
  in kB      -2.33026    -2.44558    -2.33273     0.04510    -0.00009     0.03341
  external pressure =       -2.37 kB  Pullay stress =        0.00 kB
 VOLUME and BASIS-vectors are now :
 -----------------------------------------------------------------------------
  energy-cutoff  :      600.00
  volume of cell :      555.49
      direct lattice vectors                 reciprocal lattice vectors
     7.391685968 -0.002184382 -0.001034782     0.135269139 -0.043003033 -0.037755023
     2.677596673  8.419417896  0.003594027     0.000034203  0.118764907 -0.006390358
     2.643472935  0.479461991  8.924957840     0.000015670 -0.000052812  0.112043543
  length of vectors
     7.391686363  8.834938288  9.320552849     0.146875602  0.118936710  0.112043557

VASP's OUTCAR for polymorph S6, relaxed in r2SCAN+rVV10
  FREE ENERGIE OF THE ION-ELECTRON SYSTEM (eV)
  ---------------------------------------------------
  free  energy   TOTEN  =      -405.03182590 eV
  energy  without entropy=     -405.03182590  energy(sigma->0) =     -405.03182590
  in kB      -1.98430    -2.05351    -2.03474     0.06260    -0.02270     0.04453
  external pressure =       -2.02 kB  Pullay stress =        0.00 kB
 VOLUME and BASIS-vectors are now :
 -----------------------------------------------------------------------------
  energy-cutoff  :      600.00
  volume of cell :      554.41
      direct lattice vectors                 reciprocal lattice vectors
     7.388035766 -0.005428906  0.010146685     0.135373648 -0.043314293 -0.037500031
     2.684974130  8.409191736 -0.020358766     0.000096519  0.118870511 -0.006676601
     2.631674401  0.499084966  8.923775391    -0.000153705  0.000320442  0.112087601
  length of vectors
     7.388044728  8.827457517  9.317111312     0.146997976  0.119057905  0.112088164

VASP's OUTCAR for polymorph S11, relaxed in r2SCAN+D3(BJ)
  FREE ENERGIE OF THE ION-ELECTRON SYSTEM (eV)
  ---------------------------------------------------
  free  energy   TOTEN  =      -415.32689650 eV
  energy  without entropy=     -415.32689650  energy(sigma->0) =     -415.32689650
 Edisp (eV)   -3.02278
  in kB      -2.08721    -2.07001    -1.99893     0.01451     0.03549    -0.01013
  external pressure =       -2.05 kB  Pullay stress =        0.00 kB
 VOLUME and BASIS-vectors are now :
 -----------------------------------------------------------------------------
  energy-cutoff  :      600.00
  volume of cell :      565.57
      direct lattice vectors                 reciprocal lattice vectors
     7.377273263 -0.000787611  0.000217431     0.135547941 -0.043903584 -0.040378906
     2.706276688  8.355333691  0.000028234     0.000013053  0.119679833 -0.009369600
     2.965785655  0.717991129  9.175180520    -0.000003212  0.000000672  0.108990667
  length of vectors
     7.377273308  8.782683793  9.669298495     0.148091948  0.120046041  0.108990667

VASP's OUTCAR for polymorph S11, relaxed in r2SCAN+D4
  FREE ENERGIE OF THE ION-ELECTRON SYSTEM (eV)
  ---------------------------------------------------
  free  energy   TOTEN  =      -415.26034819 eV
  energy  without entropy=     -415.26034819  energy(sigma->0) =     -415.26034819
  Edisp (eV):   -2.95324
  in kB      -2.20702    -2.14594    -2.06104    -0.00853     0.03737    -0.00141
  external pressure =       -2.14 kB  Pullay stress =        0.00 kB
 VOLUME and BASIS-vectors are now :
 -----------------------------------------------------------------------------
  energy-cutoff  :      600.00
  volume of cell :      566.11
      direct lattice vectors                 reciprocal lattice vectors
     7.379340198 -0.000618487 -0.000217946     0.135508601 -0.043882949 -0.040352069
     2.707226697  8.358640956  0.001256184     0.000009750  0.119634927 -0.009386784
     2.966091559  0.719862076  9.177751014     0.000003217 -0.000017417  0.108959482
  length of vectors
     7.379340227  8.786122956  9.671970545     0.148042506  0.120002614  0.108959484

VASP's OUTCAR for polymorph S11, relaxed in r2SCAN+rVV10
  FREE ENERGIE OF THE ION-ELECTRON SYSTEM (eV)
  ---------------------------------------------------
  free  energy   TOTEN  =      -404.94802517 eV
  energy  without entropy=     -404.94802517  energy(sigma->0) =     -404.94802517
  in kB      -2.24539    -2.09521    -2.20110    -0.08759    -0.00932     0.06393
  external pressure =       -2.18 kB  Pullay stress =        0.00 kB
 VOLUME and BASIS-vectors are now :
 -----------------------------------------------------------------------------
  energy-cutoff  :      600.00
  volume of cell :      565.52
      direct lattice vectors                 reciprocal lattice vectors
     7.377551211  0.001786058  0.001104195     0.135562999 -0.043922638 -0.040319104
     2.705248876  8.355371654 -0.006406706    -0.000027558  0.119685148 -0.009468057
     2.964154572  0.726484574  9.174821170    -0.000016334  0.000088861  0.108992191
  length of vectors
     7.377551509  8.782405593  9.669091770     0.148095088  0.120059067  0.108992228

VASP's OUTCAR for polymorph S9, relaxed in r2SCAN+D3(BJ)
  FREE ENERGIE OF THE ION-ELECTRON SYSTEM (eV)
  ---------------------------------------------------
  free  energy   TOTEN  =      -415.32021303 eV
  energy  without entropy=     -415.32021303  energy(sigma->0) =     -415.32021303
 Edisp (eV)   -3.02525
  in kB      -2.46838    -2.39677    -2.31440    -0.01807    -0.02560    -0.02288
  external pressure =       -2.39 kB  Pullay stress =        0.00 kB
 VOLUME and BASIS-vectors are now :
 -----------------------------------------------------------------------------
  energy-cutoff  :      600.00
  volume of cell :      565.68
      direct lattice vectors                 reciprocal lattice vectors
     7.396854204 -0.000221525 -0.001398148     0.135183642 -0.043162929 -0.040590031
     2.665499324  8.348943678 -0.000811970     0.000001853  0.119774147 -0.009175004
     2.974157640  0.701577831  9.159276179     0.000020636  0.000004029  0.109171924
  length of vectors
     7.396854339  8.764117060  9.655576899     0.147598123  0.120125048  0.109171926

VASP's OUTCAR for polymorph S9, relaxed in r2SCAN+D4
  FREE ENERGIE OF THE ION-ELECTRON SYSTEM (eV)
  ---------------------------------------------------
  free  energy   TOTEN  =      -415.25336465 eV
  energy  without entropy=     -415.25336465  energy(sigma->0) =     -415.25336465
  Edisp (eV):   -2.95508
  in kB      -2.58612    -2.52148    -2.44065    -0.01056    -0.01808    -0.01972
  external pressure =       -2.52 kB  Pullay stress =        0.00 kB
 VOLUME and BASIS-vectors are now :
 -----------------------------------------------------------------------------
  energy-cutoff  :      600.00
  volume of cell :      566.30
      direct lattice vectors                 reciprocal lattice vectors
     7.398394508 -0.000300759 -0.001651411     0.135153651 -0.043135375 -0.040567833
     2.665965038  8.353392193 -0.000290734     0.000002817  0.119710627 -0.009180528
     2.974456282  0.702594476  9.162479716     0.000024360 -0.000003976  0.109133157
  length of vectors
     7.398394699  8.768496496  9.658781689     0.147556495  0.120062136  0.109133160

VASP's OUTCAR for polymorph S9, relaxed in r2SCAN+rVV10
  FREE ENERGIE OF THE ION-ELECTRON SYSTEM (eV)
  ---------------------------------------------------
  free  energy   TOTEN  =      -404.94052070 eV
  energy  without entropy=     -404.94052070  energy(sigma->0) =     -404.94052070
  in kB      -2.44112    -2.35008    -2.34818    -0.05346    -0.01322    -0.02435
  external pressure =       -2.38 kB  Pullay stress =        0.00 kB
 VOLUME and BASIS-vectors are now :
 -----------------------------------------------------------------------------
  energy-cutoff  :      600.00
  volume of cell :      565.79
      direct lattice vectors                 reciprocal lattice vectors
     7.399039669 -0.003410353  0.003745427     0.135153247 -0.043257953 -0.040518336
     2.670387377  8.346831647 -0.003833496     0.000059894  0.119782527 -0.009253697
     2.972479153  0.706241200  9.161029109    -0.000055231  0.000067810  0.109170735
  length of vectors
     7.399041403  8.763594124  9.657062870     0.147578407  0.120139453  0.109170770

VASP's OUTCAR for polymorph S15, relaxed in r2SCAN+D3(BJ)
  FREE ENERGIE OF THE ION-ELECTRON SYSTEM (eV)
  ---------------------------------------------------
  free  energy   TOTEN  =      -415.30610071 eV
  energy  without entropy=     -415.30610071  energy(sigma->0) =     -415.30610071
 Edisp (eV)   -3.02320
  in kB      -2.25898    -2.18263    -2.15911    -0.00644     0.00821     0.02545
  external pressure =       -2.20 kB  Pullay stress =        0.00 kB
 VOLUME and BASIS-vectors are now :
 -----------------------------------------------------------------------------
  energy-cutoff  :      600.00
  volume of cell :      565.09
      direct lattice vectors                 reciprocal lattice vectors
     7.365322853 -0.001936345  0.000800817     0.135764189 -0.043994048 -0.040301645
     2.706498215  8.352050769  0.000124303     0.000032399  0.119720701 -0.008499501
     2.937810407  0.651331204  9.185599040    -0.000011837  0.000002215  0.108869691
  length of vectors
     7.365323151  8.779628959  9.665929445     0.148295698  0.120022034  0.108869692

VASP's OUTCAR for polymorph S15, relaxed in r2SCAN+D4
  FREE ENERGIE OF THE ION-ELECTRON SYSTEM (eV)
  ---------------------------------------------------
  free  energy   TOTEN  =      -415.23984049 eV
  energy  without entropy=     -415.23984049  energy(sigma->0) =     -415.23984049
  Edisp (eV):   -2.95405
  in kB      -2.31098    -2.26256    -2.19486    -0.00830     0.03055     0.03496
  external pressure =       -2.26 kB  Pullay stress =        0.00 kB
 VOLUME and BASIS-vectors are now :
 -----------------------------------------------------------------------------
  energy-cutoff  :      600.00
  volume of cell :      565.62
      direct lattice vectors                 reciprocal lattice vectors
     7.367180160 -0.001533656  0.000276979     0.135729504 -0.043978307 -0.040272943
     2.707637865  8.355420304  0.001219365     0.000025234  0.119675854 -0.008515354
     2.937933564  0.653159290  9.188288645    -0.000004095 -0.000014556  0.108836539
  length of vectors
     7.367180325  8.783185797  9.668646177     0.148251474  0.119978423  0.108836540

VASP's OUTCAR for polymorph S15, relaxed in r2SCAN+rVV10
  FREE ENERGIE OF THE ION-ELECTRON SYSTEM (eV)
  ---------------------------------------------------
  free  energy   TOTEN  =      -404.92881636 eV
  energy  without entropy=     -404.92881636  energy(sigma->0) =     -404.92881636
  in kB      -2.16821    -2.18093    -2.15162    -0.09500    -0.03702     0.05796
  external pressure =       -2.17 kB  Pullay stress =        0.00 kB
 VOLUME and BASIS-vectors are now :
 -----------------------------------------------------------------------------
  energy-cutoff  :      600.00
  volume of cell :      564.82
      direct lattice vectors                 reciprocal lattice vectors
     7.365189913  0.003783949  0.000497615     0.135799155 -0.044014280 -0.040235916
     2.704354647  8.352632683 -0.009594414    -0.000060930  0.119732529 -0.008644375
     2.935969008  0.664430997  9.182285394    -0.000007423  0.000127492  0.108898498
  length of vectors
     7.365190901  8.779527256  9.663112729     0.148315867  0.120044190  0.108898573
